# A pull to the peak of the stress for S16: KGdAl8O14

Its self-consistent runs, the preliminary ones and those for corrections included. Energies and band edges depend on the cutoff and k-points, and different programs and functionals share no zero. A gap that is reported also takes in k-points off these meshes
| Program | Functional | Cutoff (eV) | Cell | Å³/atom | k-points | Energy (eV) | Band edges on its mesh (eV) | Pressure (GPa) | Largest force (eV/Å) |
| --- | --- | --- | --- | --- | --- | --- | --- | --- | --- |
| Our DFT code | r2scan+rvv10 (spin) | 500 | K1Gd1Al8O14 | 9.648 | 20 | −23203.15132 | 8.4912 12.1798 | 0.264 | 0.0424 |
| Our DFT code | r2scan+rvv10 (spin) | 500 | K1Gd1Al8O14 | 9.660 | 20 | −23203.15181 | 8.4744 12.1588 | −0.012 | 0.0041 |
| Our DFT code | r2scan+rvv10 (spin) | 500 | K1Gd1Al8O14 | 9.660 | 64 | −23203.15189 | 8.4744 12.1584 | −0.012 | 0.0041 |
| Our DFT code | r2scan+rvv10 (spin) | 500 | K1Gd1Al8O14 | 9.702 | 26 | −23203.13246 | 8.4181 12.0552 | −1.016 | 0.0005 |
| Our DFT code | r2scan+rvv10 (spin) | 500 | K1Gd1Al8O14 | 9.799 | 26 | −23203.10524 | 8.2485 11.9241 | −2.767 | 0.0017 |
| Our DFT code | r2scan+rvv10 (spin) | 500 | K1Gd1Al8O14 | 9.799 | 26 | −23203.10181 | 8.3054 11.9050 | −2.824 | 0.0017 |
| Our DFT code | r2scan+rvv10 (spin) | 500 | K1Gd1Al8O14 | 9.701 | 26 | −23203.12182 | 8.4320 12.0380 | −1.056 | 0.0012 |
| Our DFT code | r2scan+rvv10 (spin) | 500 | K1Gd1Al8O14 | 9.695 | 26 | −23203.13261 | 8.4261 12.0669 | −0.875 | 0.0019 |
| Our DFT code | r2scan+rvv10 (spin) | 500 | K1Gd1Al8O14 | 9.793 | 26 | −23202.86354 | 8.3778 11.8096 | −2.828 | 0.0007 |
| Our DFT code | r2scan+rvv10 (spin) | 500 | K1Gd1Al8O14 | 9.816 | 26 | −23202.86434 | 8.3470 11.7771 | −3.237 | 0.0020 |
| Our DFT code | r2scan+rvv10 (spin) | 500 | K1Gd1Al8O14 | 9.964 | 26 | −23202.11137 | 8.2787 11.4211 | −4.953 | 0.0100 |
| Our DFT code | r2scan+rvv10 (spin) | 500 | K1Gd1Al8O14 | 10.000 | 26 | −23202.11345 | 8.2282 11.3714 | −5.604 | 0.0083 |
| Our DFT code | r2scan+rvv10 (spin) | 500 | K1Gd1Al8O14 | 10.171 | 26 | −23201.05962 | 8.1448 10.9994 | −6.414 | 0.0080 |
| Our DFT code | r2scan+rvv10 (spin) | 500 | K1Gd1Al8O14 | 10.206 | 26 | −23201.06160 | 8.0958 10.9539 | −7.011 | 0.0057 |
| Our DFT code | r2scan+rvv10 (spin) | 500 | K1Gd1Al8O14 | 10.402 | 26 | −23200.59234 | 7.3929 11.1103 | −2.032 | 0.0025 |
| Our DFT code | r2scan+rvv10 (spin) | 500 | K1Gd1Al8O14 | 10.416 | 26 | −23200.71109 | 7.3619 11.1375 | −1.905 | 0.0039 |
| Our DFT code | r2scan+rvv10 (spin) | 500 | K1Gd1Al8O14 | 10.425 | 26 | −23200.71798 | 7.3353 11.1279 | −1.947 | 0.0104 |
| Our DFT code | r2scan+rvv10 (spin) | 500 | K1Gd1Al8O14 | 10.426 | 26 | −23200.71799 | 7.3332 11.1269 | −1.968 | 0.0128 |
| Our DFT code | r2scan+rvv10 (spin) | 500 | K1Gd1Al8O14 | 10.104 | 26 | −23201.61526 | 8.1589 11.1598 | −6.501 | 0.0077 |
| Our DFT code | r2scan+rvv10 (spin) | 500 | K1Gd1Al8O14 | 10.305 | 26 | −23200.80124 | 7.5843 11.1941 | −2.616 | 0.0095 |
| Our DFT code | r2scan+rvv10 (spin) | 500 | K1Gd1Al8O14 | 10.305 | 26 | −23200.88623 | 7.5753 11.2389 | −2.295 | 0.0103 |
| Our DFT code | r2scan+rvv10 (spin) | 500 | K1Gd1Al8O14 | 10.312 | 26 | −23200.89001 | 7.5519 11.2382 | −2.315 | 0.0057 |
| Our DFT code | r2scan+rvv10 (spin) | 500 | K1Gd1Al8O14 | 10.155 | 26 | −23201.34397 | 8.1257 11.0565 | −6.813 | 0.0034 |
| Our DFT code | r2scan+rvv10 (spin) | 500 | K1Gd1Al8O14 | 10.256 | 26 | −23200.91835 | 7.6938 11.2315 | −3.040 | 0.0030 |
| Our DFT code | r2scan+rvv10 (spin) | 500 | K1Gd1Al8O14 | 10.249 | 26 | −23200.98818 | 7.6951 11.2864 | −2.599 | 0.0099 |
| Our DFT code | r2scan+rvv10 (spin) | 500 | K1Gd1Al8O14 | 10.254 | 26 | −23200.99110 | 7.6731 11.2822 | −2.636 | 0.0112 |
